# Local structure and the atoms' vibrations: RbYbAu3, polymorph S24

The nominal charges in RbYbAu3 are Rb +1, Yb +2 and Au -1.

Local structure and the atoms' vibrations of polymorph S24: near contacts, from the learned potential's harmonic phonons
| Pair | Contacts in the primitive cell | Mean length (Å) | Static variance (Å²) | Thermal σ² at 20 K (Å²) | At 300 K | Range of lengths (Å) | Range of σ² at 300 K |
| --- | --- | --- | --- | --- | --- | --- | --- |
| Rb–Yb | 4 | 3.897 | 0.0049 | 0.0034 | 0.0171 | 3.827 to 3.967 | 0.0168 to 0.0175 |
| Rb–Au | 24 | 3.658 | 0.0033 | 0.0044 | 0.0295 | 3.599 to 3.715 | 0.0292 to 0.0298 |
| Yb–Yb | 2 | 3.376 | 0.0000 | 0.0020 | 0.0093 | 3.376 to 3.376 | 0.0093 to 0.0093 |
| Yb–Au | 48 | 3.134 | 0.0038 | 0.0024 | 0.0144 | 3.066 to 3.204 | 0.0128 to 0.0160 |
| Au–Au from 2.71 Å | 18 | 2.713 | 0.0000 | 0.0014 | 0.0054 | 2.713 to 2.713 | 0.0051 to 0.0056 |
| Au–Au from 3.13 Å | 8 | 3.132 | 0.0000 | 0.0045 | 0.0417 | 3.131 to 3.133 | 0.0408 to 0.0424 |

The atoms' vibrations in S24, where β is the reduced partition function ratio for a nominal isotope one unit heavier than the element's mean mass
| Element | Kinetic energy at 300 K (meV) | Mean force constant (N/m) | 1000 ln β per mass unit at 300 K | At 600 K |
| --- | --- | --- | --- | --- |
| Rb | 39.07 | 20 | 0.13 | 0.03 |
| Yb | 39.36 | 80 | 0.13 | 0.03 |
| Au | 39.37 | 93 | 0.12 | 0.03 |

Limits and warnings
The motion is harmonic, so the peaks are symmetric. These values have no error bar of their own.
In S24 66% of the rms force at 600 K isn't harmonic, so its values at that temperature and above are rough.
No separate long-range electric term is added to the phonons, so the splitting of longitudinal from transverse optical modes is missing at Γ and rough near it.

Wall time and hardware
The phonons, the pair distributions and the neutron spectra together, in the learned potential, for S24 (20 atoms in the cell): 16 s on one H100 and 20 CPU cores, both shared with up to five other calculations.
